# Thermoelectric transport: Ga2Sb5F21, polymorph S3

The nominal charges in Ga2Sb5F21 are Ga +3, Sb +3 and F -1.

Seebeck coefficient from the bands alone at 300 K, by net doping, for S3 with a gap of 8.13 eV, in μV/K (VASP, r²SCAN without spin–orbit coupling; BoltzTraP2; ± is the largest change with a tenth of the k-points left out)
| State | Carriers | 10¹⁸ per cm³ | 10¹⁹ | 10²⁰ | 10¹⁹, with the rate following the density of states |
| --- | --- | --- | --- | --- | --- |
| S3 | holes (too heavy for band transport) | +674 | +476 ± 1 | +278 | +438 |
| S3 | electrons | −521 | −325 ± 2 | −153 | −257 |

No power factor or zT
Neither is given for holes and electrons, since their scattering wasn't calculated.
